# A swap for F1-1: Ti6Sn2PbBr36

Its self-consistent runs, the preliminary ones and those for corrections included. Energies and band edges depend on the cutoff and k-points, and different programs and functionals share no zero. A gap that is reported also takes in k-points off these meshes
| Program | Functional | Cutoff (eV) | Cell | Å³/atom | k-points | Energy (eV) | Band edges on its mesh (eV) | Pressure (GPa) | Largest force (eV/Å) |
| --- | --- | --- | --- | --- | --- | --- | --- | --- | --- |
| Our DFT code | r2scan+rvv10 | 500 | Pb1Ti6Sn2Br36 | 34.517 | 5 | −139556.12291 | 0.9311 2.9022 | −0.017 | 0.0228 |
| Our DFT code | r2scan+rvv10 | 500 | Pb1Ti6Sn2Br36 | 34.352 | 5 | −139556.12419 | 0.9771 2.9370 | 0.000 | 0.0006 |
| Our DFT code | r2scan+rvv10 | 500 | Pb1Ti6Sn2Br36 | 34.352 | 11 | −139556.12438 | 0.9874 2.9372 | −0.000 | 0.0006 |
| Our DFT code | r2scan+rvv10 | 500 | Ti12Pb2Sn4Br72 | 34.352 | 2 | −279112.24193 | 0.9722 2.8707 | 0.007 | 0.0074 |
| Our DFT code | r2scan+rvv10 (spin) | 500 | Ti12Pb2Sn4Br72 | 34.352 | 2 | −279112.24193 | 0.9722 2.8707 | 0.007 | 0.0074 |
| Our DFT code | r2scan+rvv10 | 500 | Ti12Pb2Sn4Br72 | 34.352 | 2 | −279112.23637 | 0.9587 2.9322 | 0.010 | 0.0066 |
| Our DFT code | r2scan+rvv10 (spin) | 500 | Ti12Pb2Sn4Br72 | 34.352 | 2 | −279112.23637 | 0.9587 2.9322 | 0.010 | 0.0066 |
| Our DFT code | r2scan+rvv10 | 500 | Pb2Ti12Sn4Br72 | 34.352 | 2 | −279112.24096 | 0.9571 2.9383 | 0.007 | 0.0071 |
| Our DFT code | r2scan+rvv10 (spin) | 500 | Pb2Ti12Sn4Br72 | 34.352 | 2 | −279112.24096 | 0.9571 2.9383 | 0.007 | 0.0070 |
| Our DFT code | r2scan+rvv10 | 500 | Pb1Ti6Sn2Br36 | 34.352 | 6 | −139556.12440 | 0.9567 2.9371 | −0.000 | 0.0006 |
| Our DFT code | r2scan+rvv10 | 500 | Pb1Ti6Sn2Br36 | 34.352 | 5 | −139556.12419 | 0.9771 2.9371 |  |  |
| Our DFT code | r2scan+rvv10 | 500 | Pb1Ti6Sn2Br36 | 34.352 | 3 | −139556.12221 | 0.9490 2.9368 | 0.001 | 0.0008 |
| Our DFT code | r2scan+rvv10 | 500 | Ti12Pb2Sn4Br72 | 34.352 | 6 | −279112.24618 | 0.9899 2.8708 | 0.006 | 0.0080 |
| Our DFT code | r2scan+rvv10 | 500 | Pb2Ti12Sn4Br72 | 34.352 | 6 | −279112.24529 | 0.9804 2.9386 | 0.006 | 0.0074 |
| Our DFT code | r2scan+rvv10 | 500 | Ti12Pb2Sn4Br72 | 34.352 | 5 | −279112.24043 | 0.9712 2.9307 | 0.009 | 0.0072 |
| Our DFT code | r2scan+rvv10 | 500 | Pb2Ti12Sn4Br72 | 34.352 | 2 | −279112.24440 | 0.9490 2.9377 | 0.001 | 0.0031 |
